# Phonons of MnO in DFT: YMnCNO3

Calculated with VASP (r²SCAN+rVV10) and phonopy.

## The displacements

| Run | Atom | Displacement (Å) | Energy above the undisplaced cell (meV) | Restoring force over displacement (eV/Å²) | Electronic steps |
| --- | --- | --- | --- | --- | --- |
| 1 | O 1 | 0.0000 0.0141 0.0141 | 1.14 | 7.098 | 24 |
| 2 | Mn 28 | 0.0000 0.0141 0.0141 | 1.47 | 8.596 | 24 |
| 3 | O 1 | 0.0000 −0.0141 −0.0141 | 1.14 | 7.096 | 23 |
| 4 | Mn 28 | 0.0000 −0.0141 −0.0141 | 1.47 | 8.594 | 24 |

## The run that the report quotes

```
DAV:  18    -0.690211270717E+03    0.99004E-04   -0.10903E-04 47344   0.713E-02    0.590E-03
DAV:  19    -0.690211253856E+03    0.16861E-04   -0.21894E-05 37016   0.280E-02    0.120E-02
DAV:  20    -0.690211348149E+03   -0.94293E-04   -0.25570E-06 25032   0.205E-02    0.961E-03
DAV:  21    -0.690211350378E+03   -0.22288E-05   -0.41494E-06 24952   0.153E-02    0.180E-03
DAV:  22    -0.690211342485E+03    0.78925E-05   -0.13150E-06 20064   0.119E-02    0.904E-04
DAV:  23    -0.690211346089E+03   -0.36042E-05   -0.72073E-07 19640   0.967E-03    0.382E-04
DAV:  24    -0.690211347645E+03   -0.15557E-05   -0.57837E-07 19008   0.752E-03
   1 F= -.69021135E+03 E0= -.69020728E+03  d E =-.812711E-02  mag=   134.9482
```

```
  FREE ENERGIE OF THE ION-ELECTRON SYSTEM (eV)
  ---------------------------------------------------
  free  energy   TOTEN  =      -690.21134765 eV

  energy  without entropy=     -690.20322054  energy(sigma->0) =     -690.20728409
 POSITION                                       TOTAL-FORCE (eV/Angst)
 -----------------------------------------------------------------------------------
      2.21850      2.21850      2.21850        -0.006198     -0.003423     -0.003423
      2.21850      4.43700      4.43700         0.000011      0.009969      0.009969
      2.21850      6.65551      6.65551         0.006332     -0.003426     -0.003426
      4.43700      2.21850      4.43700         0.000000      0.014927      0.010096
      4.43700      4.43700      6.65551         0.000000      0.009843      0.018193
      4.43700      6.65551      8.87401         0.000000     -0.007687     -0.007745
      6.65551      2.21850      6.65551        -0.000004      0.002833      0.002844
      6.65551      4.43700      8.87401        -0.004553      0.000080     -0.003195
      6.65551      6.65551     11.09251         0.004514     -0.003143      0.000073
      4.43700      4.43700      2.21850         0.000000      0.010096      0.014927
      4.43700      6.65551      4.43700         0.000000      0.018193      0.009843
      4.43700      8.87401      6.65551         0.000000     -0.007745     -0.007687
      6.65551      4.43700      4.43700        -0.000011      0.009969      0.009969
      6.65551      6.65551      6.65551        -0.006332     -0.003426     -0.003426
      6.65551      8.87401      8.87401         0.006198     -0.003423     -0.003423
      8.87401      4.43700      6.65551        -0.004514      0.000073     -0.003143
      8.87401      6.65551      8.87401         0.000004      0.002844      0.002833
      8.87401      8.87401     11.09251         0.004553     -0.003195      0.000080
      6.65551      6.65551      2.21850        -0.000004      0.002844      0.002833
      6.65551      8.87401      4.43700        -0.004553     -0.003195      0.000080
      6.65551     11.09251      6.65551         0.004514      0.000073     -0.003143
      8.87401      6.65551      4.43700        -0.004514     -0.003143      0.000073
      8.87401      8.87401      6.65551         0.000004      0.002833      0.002844
      8.87401     11.09251      8.87401         0.004553      0.000080     -0.003195
     11.09251      6.65551      6.65551         0.000000      0.001367      0.001367
     11.09251      8.87401      8.87401         0.000000      0.001365      0.001365
     11.09251     11.09251     11.09251         0.000000     -0.003206     -0.003206
      4.43700      4.45115      4.45115         0.000000     -0.121561     -0.121561
      4.43700      6.65551      6.65551         0.000000      0.029797      0.029797
      4.43700      2.21850      2.21850         0.000000      0.028934      0.028934
      6.65551      4.43700      6.65551         0.022399     -0.004290      0.006981
      6.65551      6.65551      8.87401        -0.000011      0.003052      0.003115
      6.65551      2.21850      4.43700        -0.022186      0.007122     -0.004170
      2.21850      4.43700      2.21850         0.022186     -0.004170      0.007122
      2.21850      6.65551      4.43700        -0.022399      0.006981     -0.004290
      2.21850      2.21850      0.00000         0.000011      0.003115      0.003052
      6.65551      6.65551      4.43700         0.022399      0.006981     -0.004290
      6.65551      8.87401      6.65551        -0.000011      0.003115      0.003052
      6.65551      4.43700      2.21850        -0.022186     -0.004170      0.007122
      8.87401      6.65551      6.65551         0.003867     -0.000787     -0.000787
      8.87401      8.87401      8.87401        -0.003794     -0.000718     -0.000718
      8.87401      4.43700      4.43700        -0.000072      0.001784      0.001784
      4.43700      6.65551      2.21850         0.000000     -0.015307     -0.015149
      4.43700      8.87401      4.43700         0.000000      0.011631      0.001742
      4.43700      4.43700      0.00000         0.000000      0.001788      0.011567
      2.21850      2.21850      4.43700         0.022186      0.007122     -0.004170
      2.21850      4.43700      6.65551        -0.022399     -0.004290      0.006981
      2.21850      0.00000      2.21850         0.000011      0.003052      0.003115
      4.43700      2.21850      6.65551         0.000000     -0.015149     -0.015307
      4.43700      4.43700      8.87401         0.000000      0.001742      0.011631
      4.43700      0.00000      4.43700         0.000000      0.011567      0.001788
      0.00000      2.21850      2.21850         0.003794     -0.000718     -0.000718
      0.00000      4.43700      4.43700         0.000072      0.001784      0.001784
      0.00000      0.00000      0.00000        -0.003867     -0.000787     -0.000787
 -----------------------------------------------------------------------------------
    total drift:                                0.000001      0.000862      0.000862
```

## Frequencies at the wave vectors that the supercell holds, in THz

(0.333, 0.333, 0.333): 3.64 3.64 7.60 7.60 8.16 15.23

(0.000, −0.333, −0.333): 4.30 4.30 7.21 9.34 9.34 12.93

(−0.333, 0.000, 0.333): 4.68 6.32 7.61 8.45 11.29 12.71
